# The filling of voids for S1: BaTi4Ge8

Its self-consistent runs, the preliminary ones and those for corrections included. Energies and band edges depend on the cutoff and k-points, and different programs and functionals share no zero
| Program | Functional | Cutoff (eV) | Cell | Å³/atom | k-points | Energy (eV) | Pressure (GPa) | Largest force (eV/Å) |
| --- | --- | --- | --- | --- | --- | --- | --- | --- |
| VASP | r2scan+rvv10 (spin) | 500 | Ba2Ti8Ge16 | 18.459 | 6 | −401.84102 |  | 0.0575 |
| VASP | r2scan+rvv10 | 600 | Ba2Ti8Ge16 | 18.473 | 12 | −401.97326 | −0.014 | 0.0077 |
| VASP | r2scan+rvv10 (spin) | 500 | Ba2Ti8Ge16O2 | 17.801 | 6 | −419.50900 |  | 0.5507 |
| VASP | r2scan+rvv10 | 600 | Ba2Ti8Ge16O2 | 17.741 | 12 | −419.66762 | −0.038 | 0.0338 |
| VASP | r2scan+rvv10 (spin) | 500 | Ba2Ti8Ge16O2 | 17.796 | 6 | −419.49369 |  | 0.3966 |
| VASP | r2scan+rvv10 (spin) | 600 | Ba2Ti8Ge16O2 | 17.750 | 12 | −419.66032 | −0.096 | 0.0125 |
| VASP | r2scan+rvv10 (spin) | 500 | Ba2Ti8Ge16O2 | 17.741 | 6 | −419.58995 |  | 0.1213 |
| VASP | r2scan+rvv10 (spin) | 600 | Ba2Ti8Ge16O2 | 17.761 | 24 | −419.68559 | −0.019 | 0.0170 |
| VASP | r2scan+rvv10 (spin) | 600 | Ba2Ti8Ge16O2 | 17.755 | 24 | −419.68559 | −0.024 | 0.0114 |
| VASP | r2scan+rvv10 | 600 | Ba2Ti8Ge16O2 | 17.761 | 40 | −419.69202 | −0.055 | 0.0693 |
| VASP | r2scan+rvv10 (spin) | 500 | Ba8Ge16 | 30.294 | 5 | −449.36043 |  | 0.1368 |
| VASP | r2scan+rvv10 | 600 | Ba8Ge16 | 29.812 | 5 | −449.42955 | 0.032 | 0.0044 |
| VASP | r2scan+rvv10 | 600 | Ba8Ge16 | 29.812 | 12 | −449.42167 | 0.514 | 0.0138 |
| VASP | r2scan+rvv10 (spin) | 500 | Ba1Ti1O3 | 13.040 | 16 | −77.00725 |  | 0.0569 |
| VASP | r2scan+rvv10 | 600 | Ba1Ti1O3 | 12.866 | 12 | −77.02328 | 0.108 | 0.0233 |
| VASP | r2scan+rvv10 | 600 | Ba1Ti1O3 | 12.866 | 58 | −77.02735 | 0.085 | 0.0378 |
| VASP | r2scan+rvv10 (spin) | 500 | Ti10Ge6O2 | 14.063 | 9 | −264.57886 |  | 0.1159 |
| VASP | r2scan+rvv10 | 600 | Ti10Ge6O2 | 13.984 | 9 | −264.74806 | 0.012 | 0.0043 |
| VASP | r2scan+rvv10 (spin) | 500 | Ti10Ge6O2 | 13.984 | 20 | −264.52264 |  | 0.0342 |
| VASP | r2scan+rvv10 | 500 | Ti10Ge6O2 | 13.984 | 20 | −264.52264 |  | 0.0350 |
| VASP | r2scan+rvv10 | 600 | Ti10Ge6O2 | 13.984 | 30 | −264.67344 | −0.006 | 0.0282 |
| VASP | r2scan+rvv10 | 600 | Ba2Ti8Ge16O2 | 17.761 | 40 | −419.69201 | −0.094 | 0.0664 |
